# Optical properties: Cs3K4Hg9Au2Cl27, polymorph S5

The nominal charges in Cs3K4Hg9Au2Cl27 are Cs +1, K +1, Hg +2, Au +1 and Cl -1.

Optical properties of Cs3K4Hg9Au2Cl27 in polymorph S5
Structure: S5 (P1), 45 atoms
Method: independent electrons in r²SCAN+rVV10, shifted by 0.87 eV to HSE06's gap
Left out: excitons, local fields (not in the ±; a field response has them), transitions that need a phonon, spin–orbit coupling in the spectrum, bands over 23 eV up
Not converged: absorption just above the edge, and so its onset and a film's efficiency


VASP, diagonal of the static dielectric tensor before the shift (principal values and birefringence use the whole tensor)
     E(ev)        X           Y           Z
    0.000000    3.906466    3.411225    3.446354

VASP, HSE06's levels at the band edges (eV)
 k-point     3 :       0.0000    0.5000    0.0000
  band No.  band energies     occupation
    234       0.1999      2.00000
    235       0.2299      2.00000
    236       4.1855      0.00000
    237       4.2166      0.00000
 k-point     1 :       0.0000    0.0000    0.0000
  band No.  band energies     occupation
    234       0.0459      2.00000
    235       0.1767      2.00000
    236       3.7547      0.00000
    237       4.2576      0.00000

Direct transitions in r²SCAN+rVV10, with oscillator strengths f along x, y, z
lowest: 2.717 eV at Γ, (Au d 46% and Cl p 38%) → (Hg s 36%, Cl p 28%, Hg d 14% and Cl s 12%), f = 0.0088, 0.0160, 0.0005
lowest with f ≥ 0.05: 3.156 eV at Γ, (Cl p 67%, Hg d 17% and Au d 10%) → (Hg s 36%, Cl p 28%, Hg d 14% and Cl s 12%), f = 0.0476, 0.0186, 0.0645

First and highest prominent peaks of the mean ε₂ below 14 eV
7.10 eV: 4.87, Cl p → Cl p 17% and Cl p → Hg s 17%
9.98 eV: 2.93, Cl p → Hg p 19% and Cl p → Cs d 14%

Colour of daylight after 10 µm (CIELAB)
after the shift: L* 100, a* 0, b* 0
with no shift: L* 100, a* -12, b* 24

Values (± is the change between k-meshes, and at least the last digit)
Gap in r²SCAN+rVV10 (eV): 2.66
Gap in HSE06 (eV): 3.52 ± 0.02
Least direct gap after the shift (eV): 3.59 ± 0.02
Gap in HSE06 with r²SCAN's spin–orbit change (eV): 3.36 ± 0.02
Mean electronic permittivity after the shift: 3.33 ± 0.01
Most that the missing bands could add to it, by the sum rule: 0.34
Mean permittivity with no shift: 3.59
Mean index at 589 nm: 1.870 ± 0.002
Birefringence at 589 nm without local fields: 0.180 ± 0.001
Abbe number: 24 ± 1
Energy at which absorption first reaches 1 per µm (eV): 4.01 ± 0.04
Absorption 0.5 eV above the least direct gap (1/µm): 1.8 ± 0.1
Exciton's radius in the hydrogen model (Å): 3.4 (under the model's least radius, 8; binding: no value)
Ideal solar efficiency of a 500 nm film (%): 0.2 ± 0.1
Solar limit of a perfect absorber with the same gap (%): 1.2 ± 0.1



Wall time and hardware
Rough PBE steps, only to start the orbitals (for the spectrum), in VASP at 600 eV, 45 atoms of S5 (P1), 10 k-points, 285 bands: 332 s on 60 CPU cores (Intel(R) Xeon(R) Processor)
r²SCAN+rVV10, self-consistent (for the spectrum), in VASP at 600 eV, 45 atoms of S5 (P1), 10 k-points, 285 bands: 443 s on 60 CPU cores (Intel(R) Xeon(R) Processor)
r²SCAN+rVV10, dielectric function at the held density (for the spectrum), in VASP at 600 eV, 45 atoms of S5 (P1), 2 k-points, 600 bands: 110 s on 60 CPU cores (Intel(R) Xeon(R) Processor)
r²SCAN+rVV10, dielectric function at the held density (for the spectrum), in VASP at 600 eV, 45 atoms of S5 (P1), 9 k-points, 600 bands: 508 s on 60 CPU cores (Intel(R) Xeon(R) Processor)
r²SCAN+rVV10, dipoles at single k-points at the held density (for the spectrum), in VASP at 600 eV, 45 atoms of S5 (P1), 3 k-points, 300 bands: 255 s on 60 CPU cores (Intel(R) Xeon(R) Processor)
Rough PBE steps, only to start the orbitals (for HSE06's gap), in VASP at 500 eV, 45 atoms of S5 (P1), 4 k-points, 285 bands: 103 s on 60 CPU cores (Intel(R) Xeon(R) Processor)
r²SCAN, self-consistent (for HSE06's gap), in VASP at 500 eV, 45 atoms of S5 (P1), 4 k-points, 285 bands: 124 s on 60 CPU cores (Intel(R) Xeon(R) Processor)
r²SCAN, continued with the band edges' points (for HSE06's gap), in VASP at 500 eV, 45 atoms of S5 (P1), 5 k-points, 276 bands: 161 s on 60 CPU cores (Intel(R) Xeon(R) Processor)
HSE06, self-consistent from converged r²SCAN orbitals (for HSE06's gap), in VASP at 500 eV, 45 atoms of S5 (P1), 5 k-points, 260 bands: 1069 s on 60 CPU cores (Intel(R) Xeon(R) Processor)
Rough PBE steps, only to start the orbitals (for the error bar of HSE06's gap), in VASP at 500 eV, 45 atoms of S5 (P1), 1 k-point, 285 bands: 55 s on 60 CPU cores (Intel(R) Xeon(R) Processor)
r²SCAN, self-consistent (for the error bar of HSE06's gap), in VASP at 500 eV, 45 atoms of S5 (P1), 1 k-point, 285 bands: 45 s on 60 CPU cores (Intel(R) Xeon(R) Processor)
r²SCAN, continued with the band edges' points (for the error bar of HSE06's gap), in VASP at 500 eV, 45 atoms of S5 (P1), 2 k-points, 285 bands: 109 s on 60 CPU cores (Intel(R) Xeon(R) Processor)
HSE06, self-consistent from converged r²SCAN orbitals (for the error bar of HSE06's gap), in VASP at 500 eV, 45 atoms of S5 (P1), 2 k-points, 270 bands: 203 s on 60 CPU cores (Intel(R) Xeon(R) Processor)
Rough PBE steps, only to start the orbitals (for the spin–orbit change), in VASP at 500 eV, 45 atoms of S5 (P1), 4 k-points, 285 bands: 240 s on 60 CPU cores (AMD EPYC)
r²SCAN, self-consistent (for the spin–orbit change), in VASP at 500 eV, 45 atoms of S5 (P1), 4 k-points, 285 bands: 268 s on 60 CPU cores (AMD EPYC)
r²SCAN, continued with the band edges' points (for the spin–orbit change), in VASP at 500 eV, 45 atoms of S5 (P1), 5 k-points, 276 bands: 178 s on 60 CPU cores (AMD EPYC)
Rough PBE steps, only to start the orbitals of spinors (for the spin–orbit change), in VASP at 500 eV, 45 atoms of S5 (P1), 4 k-points, 555 bands: 856 s on 60 CPU cores (AMD EPYC)
r²SCAN with spin–orbit coupling, self-consistent (for the spin–orbit change), in VASP at 500 eV, 45 atoms of S5 (P1), 4 k-points, 555 bands: 2167 s on 60 CPU cores (AMD EPYC)
r²SCAN with spin–orbit coupling, continued with the band edges' points (for the spin–orbit change), in VASP at 500 eV, 45 atoms of S5 (P1), 5 k-points, 555 bands: 973 s on 60 CPU cores (AMD EPYC)

Further known sources of error: the limited number of empty bands.
